# Phonons of F3-1 in DFT: KH2Pb2AuO4

Calculated with VASP (r²SCAN+rVV10) and phonopy.

## The displacements

| Run | Atom | Displacement (Å) | Energy above the undisplaced cell (meV) | Restoring force over displacement (eV/Å²) | Electronic steps |
| --- | --- | --- | --- | --- | --- |
| 1 | H 1 | 0.0000 −0.0200 0.0000 | 6.19 | 31.446 | 15 |
| 2 | H 1 | −0.0176 −0.0096 −0.0001 | 0.81 | 4.132 | 16 |
| 3 | H 1 | 0.0008 0.0000 −0.0200 | 0.60 | 3.778 | 15 |
| 4 | H 3 | 0.0000 −0.0200 0.0000 | 6.91 | 34.014 | 16 |
| 5 | H 3 | −0.0176 −0.0096 −0.0001 | 0.97 | 3.761 | 15 |
| 6 | H 3 | 0.0008 0.0000 −0.0200 | 1.92 | 8.478 | 16 |
| 7 | H 9 | 0.0000 −0.0200 0.0000 | 6.62 | 32.696 | 15 |
| 8 | H 9 | −0.0176 −0.0096 −0.0001 | 0.78 | 4.125 | 15 |
| 9 | H 9 | 0.0008 0.0000 −0.0200 | 0.37 | 2.944 | 16 |
| 10 | H 11 | 0.0000 −0.0200 0.0000 | 0.81 | 3.592 | 15 |
| 11 | H 11 | −0.0176 −0.0096 −0.0001 | 3.18 | 15.744 | 16 |
| 12 | H 11 | 0.0008 0.0000 −0.0200 | 4.82 | 23.173 | 15 |
| 13 | O 17 | 0.0000 −0.0200 0.0000 | 1.28 | 5.239 | 16 |
| 14 | O 17 | −0.0176 −0.0096 −0.0001 | 2.66 | 8.404 | 16 |
| 15 | O 17 | 0.0008 0.0000 −0.0200 | 1.28 | 6.194 | 19 |
| 16 | O 19 | 0.0000 −0.0200 0.0000 | 1.46 | 6.591 | 15 |
| 17 | O 19 | −0.0176 −0.0096 −0.0001 | 1.70 | 9.615 | 18 |
| 18 | O 19 | 0.0008 0.0000 −0.0200 | 2.36 | 11.860 | 15 |
| 19 | O 25 | 0.0000 −0.0200 0.0000 | 7.22 | 35.213 | 16 |
| 20 | O 25 | −0.0176 −0.0096 −0.0001 | 1.57 | 8.117 | 15 |
| 21 | O 25 | 0.0008 0.0000 −0.0200 | 2.31 | 11.477 | 16 |
| 22 | O 27 | 0.0000 −0.0200 0.0000 | 7.27 | 36.221 | 15 |
| 23 | O 27 | −0.0176 −0.0096 −0.0001 | 7.30 | 37.417 | 15 |
| 24 | O 27 | 0.0008 0.0000 −0.0200 | 1.08 | 6.068 | 15 |
| 25 | O 33 | 0.0000 −0.0200 0.0000 | 1.07 | 5.522 | 15 |
| 26 | O 33 | −0.0176 −0.0096 −0.0001 | 2.57 | 9.502 | 15 |
| 27 | O 33 | 0.0008 0.0000 −0.0200 | 1.37 | 6.456 | 15 |
| 28 | O 35 | 0.0000 −0.0200 0.0000 | 1.36 | 6.499 | 15 |
| 29 | O 35 | −0.0176 −0.0096 −0.0001 | 2.09 | 11.356 | 15 |
| 30 | O 35 | 0.0008 0.0000 −0.0200 | 2.46 | 11.658 | 15 |
| 31 | O 41 | 0.0000 −0.0200 0.0000 | 0.82 | 3.624 | 15 |
| 32 | O 41 | −0.0176 −0.0096 −0.0001 | 4.19 | 20.125 | 16 |
| 33 | O 41 | 0.0008 0.0000 −0.0200 | 6.19 | 30.897 | 16 |
| 34 | O 43 | 0.0000 −0.0200 0.0000 | 7.20 | 34.802 | 16 |
| 35 | O 43 | −0.0176 −0.0096 −0.0001 | 6.78 | 33.687 | 19 |
| 36 | O 43 | 0.0008 0.0000 −0.0200 | 1.71 | 8.981 | 20 |
| 37 | K 49 | 0.0000 −0.0200 0.0000 | 0.40 | 1.588 | 16 |
| 38 | K 49 | −0.0176 −0.0096 −0.0001 | 0.34 | 1.226 | 16 |
| 39 | K 49 | 0.0008 0.0000 −0.0200 | 0.52 | 2.349 | 15 |
| 40 | K 53 | 0.0000 −0.0200 0.0000 | 0.84 | 3.755 | 15 |
| 41 | K 53 | −0.0176 −0.0096 −0.0001 | 0.53 | 1.965 | 18 |
| 42 | K 53 | 0.0008 0.0000 −0.0200 | 0.59 | 2.276 | 20 |
| 43 | Au 57 | 0.0000 −0.0200 0.0000 | 1.13 | 5.312 | 15 |
| 44 | Au 57 | −0.0176 −0.0096 −0.0001 | 3.02 | 16.460 | 16 |
| 45 | Au 57 | 0.0008 0.0000 −0.0200 | 3.41 | 14.929 | 15 |
| 46 | Au 61 | 0.0000 −0.0200 0.0000 | 1.11 | 5.730 | 16 |
| 47 | Au 61 | −0.0176 −0.0096 −0.0001 | 3.73 | 20.864 | 15 |
| 48 | Au 61 | 0.0008 0.0000 −0.0200 | 2.63 | 11.111 | 16 |
| 49 | Pb 65 | 0.0000 −0.0200 0.0000 | 1.46 | 6.873 | 15 |
| 50 | Pb 65 | −0.0176 −0.0096 −0.0001 | 1.58 | 8.676 | 16 |
| 51 | Pb 65 | 0.0008 0.0000 −0.0200 | 2.33 | 10.714 | 16 |
| 52 | Pb 67 | 0.0000 −0.0200 0.0000 | 0.79 | 4.029 | 15 |
| 53 | Pb 67 | −0.0176 −0.0096 −0.0001 | 1.76 | 9.142 | 15 |
| 54 | Pb 67 | 0.0008 0.0000 −0.0200 | 2.30 | 11.200 | 21 |
| 55 | Pb 73 | 0.0000 −0.0200 0.0000 | 1.49 | 6.600 | 15 |
| 56 | Pb 73 | −0.0176 −0.0096 −0.0001 | 1.65 | 9.217 | 16 |
| 57 | Pb 73 | 0.0008 0.0000 −0.0200 | 2.40 | 10.764 | 21 |
| 58 | Pb 75 | 0.0000 −0.0200 0.0000 | 1.11 | 4.558 | 16 |
| 59 | Pb 75 | −0.0176 −0.0096 −0.0001 | 2.23 | 11.093 | 16 |
| 60 | Pb 75 | 0.0008 0.0000 −0.0200 | 2.31 | 10.944 | 16 |
| 61 | H 1 | 0.0000 0.0200 0.0000 | 5.74 | 27.345 | 15 |
| 62 | H 1 | 0.0176 0.0096 0.0001 | 1.04 | 4.231 | 15 |
| 63 | H 1 | −0.0008 0.0000 0.0200 | 1.08 | 3.746 | 16 |
| 64 | H 3 | 0.0000 0.0200 0.0000 | 6.06 | 29.941 | 16 |
| 65 | H 3 | 0.0176 0.0096 0.0001 | 0.80 | 4.182 | 16 |
| 66 | H 3 | −0.0008 0.0000 0.0200 | 1.75 | 8.965 | 15 |
| 67 | H 9 | 0.0000 0.0200 0.0000 | 5.82 | 28.653 | 15 |
| 68 | H 9 | 0.0176 0.0096 0.0001 | 1.06 | 4.175 | 16 |
| 69 | H 9 | −0.0008 0.0000 0.0200 | 0.98 | 2.937 | 15 |
| 70 | H 11 | 0.0000 0.0200 0.0000 | 0.77 | 3.412 | 15 |
| 71 | H 11 | 0.0176 0.0096 0.0001 | 3.36 | 16.056 | 15 |
| 72 | H 11 | −0.0008 0.0000 0.0200 | 5.02 | 25.149 | 15 |
| 73 | O 17 | 0.0000 0.0200 0.0000 | 0.96 | 5.132 | 15 |
| 74 | O 17 | 0.0176 0.0096 0.0001 | 0.80 | 8.063 | 15 |
| 75 | O 17 | −0.0008 0.0000 0.0200 | 1.42 | 6.444 | 16 |
| 76 | O 19 | 0.0000 0.0200 0.0000 | 1.37 | 6.633 | 15 |
| 77 | O 19 | 0.0176 0.0096 0.0001 | 2.22 | 9.175 | 15 |
| 78 | O 19 | −0.0008 0.0000 0.0200 | 2.49 | 11.574 | 15 |
| 79 | O 25 | 0.0000 0.0200 0.0000 | 7.77 | 38.939 | 15 |
| 80 | O 25 | 0.0176 0.0096 0.0001 | 1.80 | 7.881 | 16 |
| 81 | O 25 | −0.0008 0.0000 0.0200 | 2.36 | 10.935 | 15 |
| 82 | O 27 | 0.0000 0.0200 0.0000 | 8.10 | 39.873 | 16 |
| 83 | O 27 | 0.0176 0.0096 0.0001 | 8.31 | 39.768 | 19 |
| 84 | O 27 | −0.0008 0.0000 0.0200 | 1.54 | 6.174 | 15 |
| 85 | O 33 | 0.0000 0.0200 0.0000 | 1.34 | 5.661 | 15 |
| 86 | O 33 | 0.0176 0.0096 0.0001 | 1.30 | 8.993 | 15 |
| 87 | O 33 | −0.0008 0.0000 0.0200 | 1.47 | 6.822 | 15 |
| 88 | O 35 | 0.0000 0.0200 0.0000 | 1.45 | 6.680 | 16 |
| 89 | O 35 | 0.0176 0.0096 0.0001 | 2.51 | 10.717 | 19 |
| 90 | O 35 | −0.0008 0.0000 0.0200 | 2.26 | 11.072 | 16 |
| 91 | O 41 | 0.0000 0.0200 0.0000 | 0.84 | 3.798 | 19 |
| 92 | O 41 | 0.0176 0.0096 0.0001 | 4.04 | 20.137 | 15 |
| 93 | O 41 | −0.0008 0.0000 0.0200 | 5.96 | 28.958 | 20 |
| 94 | O 43 | 0.0000 0.0200 0.0000 | 7.64 | 38.556 | 15 |
| 95 | O 43 | 0.0176 0.0096 0.0001 | 7.30 | 35.786 | 15 |
| 96 | O 43 | −0.0008 0.0000 0.0200 | 2.10 | 9.133 | 15 |
| 97 | K 49 | 0.0000 0.0200 0.0000 | 0.43 | 1.671 | 16 |
| 98 | K 49 | 0.0176 0.0096 0.0001 | 0.34 | 1.328 | 15 |
| 99 | K 49 | −0.0008 0.0000 0.0200 | 0.58 | 2.242 | 15 |
| 100 | K 53 | 0.0000 0.0200 0.0000 | 0.86 | 3.862 | 15 |
| 101 | K 53 | 0.0176 0.0096 0.0001 | 0.45 | 2.010 | 15 |
| 102 | K 53 | −0.0008 0.0000 0.0200 | 0.47 | 2.068 | 15 |
| 103 | Au 57 | 0.0000 0.0200 0.0000 | 1.19 | 5.372 | 19 |
| 104 | Au 57 | 0.0176 0.0096 0.0001 | 3.74 | 16.555 | 16 |
| 105 | Au 57 | −0.0008 0.0000 0.0200 | 2.74 | 14.951 | 16 |
| 106 | Au 61 | 0.0000 0.0200 0.0000 | 1.34 | 5.666 | 15 |
| 107 | Au 61 | 0.0176 0.0096 0.0001 | 4.76 | 20.780 | 16 |
| 108 | Au 61 | −0.0008 0.0000 0.0200 | 2.00 | 11.172 | 18 |
| 109 | Pb 65 | 0.0000 0.0200 0.0000 | 1.44 | 6.748 | 16 |
| 110 | Pb 65 | 0.0176 0.0096 0.0001 | 2.04 | 8.459 | 23 |
| 111 | Pb 65 | −0.0008 0.0000 0.0200 | 2.26 | 11.321 | 15 |
| 112 | Pb 67 | 0.0000 0.0200 0.0000 | 1.03 | 4.138 | 18 |
| 113 | Pb 67 | 0.0176 0.0096 0.0001 | 1.96 | 8.565 | 15 |
| 114 | Pb 67 | −0.0008 0.0000 0.0200 | 2.47 | 11.884 | 16 |
| 115 | Pb 73 | 0.0000 0.0200 0.0000 | 1.32 | 6.482 | 18 |
| 116 | Pb 73 | 0.0176 0.0096 0.0001 | 2.16 | 8.944 | 16 |
| 117 | Pb 73 | −0.0008 0.0000 0.0200 | 2.18 | 11.193 | 15 |
| 118 | Pb 75 | 0.0000 0.0200 0.0000 | 0.86 | 4.448 | 15 |
| 119 | Pb 75 | 0.0176 0.0096 0.0001 | 2.24 | 10.445 | 16 |
| 120 | Pb 75 | −0.0008 0.0000 0.0200 | 2.42 | 11.705 | 15 |

## The run that the report quotes

```
DAV:  10    -0.167793090058E+04    0.74593E-04   -0.19580E-03  5816   0.181E-01    0.602E-01
DAV:  11    -0.167793084439E+04    0.56198E-04   -0.18430E-04  5424   0.444E-02    0.582E-01
DAV:  12    -0.167793047198E+04    0.37241E-03   -0.16103E-04  4520   0.789E-02    0.482E-01
DAV:  13    -0.167792969658E+04    0.77540E-03   -0.19039E-03  5984   0.295E-01    0.121E-01
DAV:  14    -0.167792966824E+04    0.28343E-04   -0.70817E-04  5856   0.987E-02    0.428E-02
DAV:  15    -0.167792967274E+04   -0.45012E-05   -0.49912E-05  4480   0.258E-02    0.301E-02
DAV:  16    -0.167792967263E+04    0.10432E-06   -0.18236E-06  2528   0.775E-03
   1 F= -.16779297E+04 E0= -.16779297E+04  d E =-.147786E-19
```

```
  FREE ENERGIE OF THE ION-ELECTRON SYSTEM (eV)
  ---------------------------------------------------
  free  energy   TOTEN  =     -1677.92967263 eV

  energy  without entropy=    -1677.92967263  energy(sigma->0) =    -1677.92967263
 POSITION                                       TOTAL-FORCE (eV/Angst)
 -----------------------------------------------------------------------------------
     -1.49214     -1.58958     -3.57595         0.011419     -0.021289     -0.012328
     -1.49214     -6.37605     -3.57595         0.006869     -0.007596     -0.010988
     -4.01520    -11.26071     -7.90875         0.001723      0.008478      0.005855
     -4.01520     -6.47424     -7.90875         0.002335      0.007647      0.006271
     -6.65528     -3.98281    -11.67489         0.004499     -0.002942      0.012160
     -6.65528     -8.76929    -11.67489         0.004502     -0.002999      0.012141
     -4.13222     -4.08100     -7.34209        -0.002435      0.007588     -0.006529
     -4.13222     -8.86748     -7.34209        -0.001594      0.007993     -0.005691
     -6.27735    -11.20830    -11.46073        -0.011355      0.006794     -0.015611
     -6.27735     -6.42183    -11.46073        -0.011350      0.006802     -0.015632
     -0.00664     -2.24531     -2.05375        -0.001371      0.000752      0.004890
     -0.00664     -7.03178     -2.05375        -0.007224      0.000068     -0.003860
     -1.87006     -4.02860     -3.79010         0.007443      0.000512      0.014958
     -1.87006     -8.81507     -3.79010         0.325490      0.680474      0.042579
     -8.14078    -14.21149    -13.19709         0.004149      0.000127     -0.000906
     -8.14078     -9.42501    -13.19709         0.004191      0.000110     -0.000950
     -7.50273     -4.72190     -7.50956         0.048889      0.007464     -0.000570
     -7.50273     -9.50837     -7.50956         0.047804      0.008516     -0.000289
     -6.62901    -11.89432     -6.05766        -0.012865      0.001680     -0.008235
     -6.62901     -7.10784     -6.05766        -0.020437      0.001509     -0.002406
     -0.64469     -2.32866     -7.74128        -0.047535      0.007301      0.000894
     -0.64469     -7.11513     -7.74128        -0.048270      0.008078      0.000029
     -1.51841     -4.71461     -9.19318         0.016682      0.002313      0.005579
     -1.51841     -9.50108     -9.19318         0.016541      0.002339      0.004632
     -3.76501     -2.56279     -8.27630        -0.006776     -0.001831     -0.002424
     -3.76501     -7.34926     -8.27630        -0.007307     -0.001625     -0.004263
     -2.32325     -9.66706     -3.80501        -0.336194     -0.806428     -0.055904
     -2.32325     -4.90059     -3.80501        -0.014988     -0.000776     -0.012363
     -4.38240     -9.74250     -6.97454         0.006777     -0.003111      0.003676
     -4.38240     -4.95602     -6.97454         0.007128     -0.000848      0.003733
     -5.82416    -12.08030    -11.44582         0.014707     -0.009003      0.012083
     -5.82416     -7.29383    -11.44582         0.014223     -0.009073      0.012198
     -2.84194     -4.53584    -14.94603         0.038218     -0.005052      0.000522
     -2.84194     -9.32231    -14.94603         0.038246     -0.007069      0.001120
     -2.27886     -2.14058    -13.35346        -0.012264     -0.002364      0.000416
     -2.27886     -6.92705    -13.35346        -0.012604     -0.002154      0.002385
     -5.30548    -11.71555     -0.30481        -0.036476     -0.006716      0.000485
     -5.30548     -6.92908     -0.30481        -0.039512     -0.006427     -0.001626
     -5.86856     -4.53382     -1.89738         0.012479     -0.002968     -0.001499
     -5.86856     -9.32029     -1.89738         0.013838     -0.021993     -0.003319
     -8.18245    -11.75504     -1.32147         0.008652     -0.000065      0.003954
     -8.18245     -6.96857     -1.32147         0.002009     -0.000769     -0.001795
     -7.08204     -9.66136    -11.70474        -0.007240      0.001267     -0.010001
     -7.08204     -4.87489    -11.70474        -0.007091      0.001194     -0.010077
      0.03504     -4.57534    -13.92937        -0.004988      0.000409     -0.000737
      0.03504     -9.36181    -13.92937        -0.004962     -0.000035     -0.000558
     -1.06538     -2.48165     -3.54610        -0.027544      0.053032      0.009347
     -1.06538     -7.26812     -3.54610         0.030848      0.048886      0.012160
     -3.23822     -2.18001     -5.48742         0.000978      0.005146      0.000043
     -3.23822     -6.96648     -5.48742         0.003429     -0.004822      0.002121
     -4.90920     -4.57324     -9.76342        -0.000426     -0.001077      0.001403
     -4.90920     -9.35972     -9.76342        -0.000377     -0.001033      0.001452
     -7.50222    -11.76318    -13.87052         0.002847     -0.000126      0.002203
     -7.50222     -6.97671    -13.87052         0.002935     -0.000093      0.002884
     -0.64520     -4.58347     -1.38031        -0.002588     -0.002930     -0.002112
     -0.64520     -9.36994     -1.38031        -0.002864      0.003436     -0.003059
     -8.27417    -11.94860     -4.85647        -0.027603      0.000660      0.024007
     -8.27417     -7.16213     -4.85647        -0.012212      0.000378      0.009151
      0.12675     -4.76890    -10.39437         0.020068     -0.001485     -0.016596
      0.12675     -9.55537    -10.39437         0.019846     -0.001529     -0.016644
     -4.07750    -11.84385    -12.41630        -0.027339     -0.005958      0.014481
     -4.07750     -7.05738    -12.41630        -0.026896     -0.005937      0.014694
     -4.06992     -4.66414     -2.83454         0.027277     -0.005513     -0.014847
     -4.06992     -9.45061     -2.83454         0.017474      0.054205     -0.002558
     -1.93275     -2.34542     -9.59601        -0.014009      0.000641      0.002021
     -1.93275     -7.13190     -9.59601        -0.014242      0.000290      0.002710
     -7.24271    -11.83636     -8.23920        -0.003876     -0.005906     -0.002764
     -7.24271     -7.04989     -8.23920        -0.004494     -0.005621     -0.005283
     -6.21466     -4.73866     -5.65483         0.014021      0.003069     -0.002503
     -6.21466     -9.52513     -5.65483         0.013994     -0.002189     -0.002620
     -0.90471     -4.65665     -7.01163         0.004307     -0.007274      0.003512
     -0.90471     -9.44313     -7.01163         0.003604     -0.004201      0.004958
     -6.20648    -11.78366     -2.39939        -0.020043      0.004492      0.005790
     -6.20648     -6.99719     -2.39939        -0.014427      0.003966      0.006683
     -3.10272     -2.22049     -0.36991        -0.006866      0.006354      0.000081
     -3.10272     -7.00696     -0.36991        -0.003192      0.005567     -0.002540
     -1.94094     -4.60395    -12.85145         0.017358      0.003418     -0.006257
     -1.94094     -9.39042    -12.85145         0.017214      0.004373     -0.006337
     -5.04469     -4.61373    -14.88093         0.004368      0.006346      0.001422
     -5.04469     -9.40020    -14.88093         0.004458      0.005153      0.001002
 -----------------------------------------------------------------------------------
    total drift:                               -0.000922      0.002610     -0.000824
```

## Frequencies at the wave vectors that the supercell holds, in THz

(0.500, 0.500, 0.000): 0.49 0.49 0.82 0.82 1.02 1.02 1.14 1.14 1.40 1.40 1.51 1.51 1.54 1.54 1.66 1.66 1.85 1.85 1.99 1.99 2.13 2.13 2.26 2.26 2.35 2.35 2.43 2.43 2.54 2.54 2.88 2.88 3.04 3.04 3.10 3.10 3.20 3.20 3.47 3.47 3.60 3.60 3.71 3.71 3.82 3.82 4.45 4.45 4.81 4.81 4.93 4.93 5.12 5.12 6.83 6.83 6.88 6.88 7.51 7.51 7.79 7.79 8.30 8.30 8.75 8.75 8.90 8.90 9.07 9.07 9.21 9.21 10.42 10.42 10.75 10.75 10.88 10.88 11.07 11.07 12.13 12.13 12.22 12.22 13.47 13.47 13.63 13.63 15.30 15.30 15.53 15.53 15.84 15.84 16.26 16.26 24.85 24.85 26.21 26.21 27.35 27.35 29.44 29.44 29.93 29.93 31.23 31.23 32.75 32.75 33.45 33.45 96.23 96.23 99.90 99.90 101.16 101.16 102.19 102.19

Further known sources of error: the phonons' missing dipole–dipole term.
